# A search for the first reaction for S3: Sr5Ge2Cl2

Its self-consistent runs, the preliminary ones and those for corrections included. Energies and band edges depend on the cutoff and k-points, and different programs and functionals share no zero
| Program | Functional | Cutoff (eV) | Cell | Å³/atom | k-points | Energy (eV) | Pressure (GPa) | Largest force (eV/Å) |
| --- | --- | --- | --- | --- | --- | --- | --- | --- |
| VASP | r2scan+rvv10 (spin) | 500 | Sr1Cl2 | 28.430 | 8 | −39.74294 |  | 0.0000 |
| VASP | r2scan+rvv10 | 600 | Sr1Cl2 | 27.998 | 8 | −39.74831 | −0.010 | 0.0000 |
| VASP | r2scan+rvv10 | 600 | Sr1Cl2 | 27.998 | 16 | −39.74834 | 0.054 | 0.0000 |
| VASP | r2scan+rvv10 (spin) | 500 | Sr8Ge4 | 33.486 | 6 | −218.10864 |  | 0.0395 |
| VASP | r2scan+rvv10 | 600 | Sr8Ge4 | 33.112 | 6 | −218.11987 | −0.012 | 0.0045 |
| VASP | r2scan+rvv10 | 600 | Sr8Ge4 | 33.112 | 18 | −218.18516 | 0.043 | 0.0108 |
| VASP | r2scan+rvv10 (spin) | 500 | Sr4Cl8 | 25.865 | 9 | −159.07157 |  | 0.0276 |
| VASP | r2scan+rvv10 | 600 | Sr4Cl8 | 25.288 | 6 | −159.10204 | 0.018 | 0.0057 |
| VASP | r2scan+rvv10 | 600 | Sr4Cl8 | 25.288 | 20 | −159.10289 | 0.094 | 0.0059 |
| VASP | r2scan+rvv10 (spin) | 500 | La8Ge6 | 28.632 | 4 | −328.27837 |  | 0.0113 |
| VASP | r2scan+rvv10 | 600 | La8Ge6 | 29.209 | 4 | −328.31256 | −0.005 | 0.0129 |
| VASP | r2scan+rvv10 (spin) | 500 | La8Ge6 | 29.209 | 8 | −328.29726 |  | 0.0362 |
| VASP | r2scan+rvv10 | 500 | La8Ge6 | 29.209 | 8 | −328.29723 |  | 0.0364 |
| VASP | r2scan+rvv10 | 600 | La8Ge6 | 29.209 | 10 | −328.31572 | −0.117 | 0.0397 |
| VASP | r2scan+rvv10 (spin) | 500 | Sr10Cl20 | 27.607 | 5 | −397.52460 |  | 0.0449 |
| VASP | r2scan+rvv10 | 600 | Sr10Cl20 | 26.909 | 3 | −397.60434 | 0.050 | 0.0081 |
| VASP | r2scan+rvv10 | 600 | Sr10Cl20 | 26.909 | 8 | −397.60820 | 0.094 | 0.0077 |
